# Optical properties: Mn3Sn2SO9, polymorph S3

The nominal charges in Mn3Sn2SO9 are Mn +4, Sn +4, S -2 and O -2.

Optical properties of Mn3Sn2SO9 in polymorph S3
Structure: S3 (P1), 15 atoms
Spins: collinear, with opposed sublattices, the lowest order found in this cell; U − J: Mn 1.7 eV, as calculated in VASP for this composition, chosen within the range tried to match HSE06's moment
Method: independent electrons in r²SCAN+rVV10+U, shifted by 1.09 eV to HSE06's gap
Left out: excitons, local fields (not in the ±; a field response has them), transitions that need a phonon, spin–orbit coupling in the spectrum, bands over 27 eV up, transitions within an open shell
Not converged: absorption just above the edge, and so its onset and a film's efficiency


VASP, diagonal of the static dielectric tensor before the shift (principal values and birefringence use the whole tensor)
     E(ev)        X           Y           Z
    0.000000    3.621701    3.542318    3.399627

VASP, HSE06's levels at the band edges (eV)
 spin component 1
 k-point     8 :       0.0000    0.3333    0.5000
  band No.  band energies     occupation
     68       2.8731      1.00000
     69       3.2909      1.00000
     70       8.0814      0.00000
     71       8.7495      0.00000
 spin component 1
 k-point     1 :       0.0000    0.0000    0.0000
  band No.  band energies     occupation
     68       2.8437      1.00000
     69       3.2892      1.00000
     70       6.5675      0.00000
     71       8.8584      0.00000

Direct transitions in r²SCAN+rVV10+U, with oscillator strengths f along x, y, z
lowest: 2.185 eV at Γ in spin 1, (Mn d 62% and O p 34%) → (O s 28%, O p 26% and Sn s 26%), f = 0.2203, 0.0055, 0.0036

First and highest prominent peaks of the mean ε₂ below 13 eV
8.70 eV: 3.49, O p → Mn d 33% and Mn d → Mn d 15%

Gap within each spin, in r²SCAN+U and in HSE06, both at 500 eV on a 3×3×2 mesh plus the band edges' points, with no rVV10 (eV)
spin 1: 2.24, 3.28
spin 2: 2.80, 3.75

Colour of daylight after 10 µm (CIELAB)
after the shift: L* 100, a* 0, b* 0
with no shift: L* 73, a* 54, b* 123

Values (± is the change between k-meshes, and at least the last digit)
Gap in r²SCAN+rVV10+U (eV): 2.19
Gap in HSE06 (eV): 3.28 ± 0.04
Least direct gap after the shift (eV): 3.28 ± 0.04
Mean electronic permittivity after the shift: 3.24 ± 0.01
Most that the missing bands could add to it, by the sum rule: 0.65
Mean permittivity with no shift: 3.52
Mean index at 589 nm: 1.836 ± 0.003
Birefringence at 589 nm without local fields: 0.063 ± 0.001
Abbe number: 29 ± 1
Energy at which absorption first reaches 1 per µm (eV): 3.77 ± 0.27
Absorption 0.5 eV above the least direct gap (1/µm): 1.0 ± 0.5
Ideal solar efficiency of a 500 nm film (%): 1.2 ± 0.2
Solar limit of a perfect absorber with the same gap (%): 2.4 ± 0.2



Wall time and hardware
r²SCAN+rVV10+U, self-consistent (for the spectrum), in VASP at 600 eV, 15 atoms of S3 (P1), 38 k-points, 83 bands: 786 s on 16 CPU cores (AMD EPYC)
r²SCAN+rVV10+U, dielectric function at the held density (for the spectrum), in VASP at 600 eV, 15 atoms of S3 (P1), 30 k-points, 144 bands: 746 s on 16 CPU cores (AMD EPYC)
r²SCAN+rVV10+U, dielectric function at the held density (for the spectrum), in VASP at 600 eV, 15 atoms of S3 (P1), 84 k-points, 144 bands: 1795 s on 16 CPU cores (AMD EPYC)
r²SCAN+rVV10+U, dipoles at single k-points at the held density (for the spectrum), in VASP at 600 eV, 15 atoms of S3 (P1), 3 k-points, 96 bands: 62 s on 16 CPU cores (AMD EPYC)
r²SCAN+U, self-consistent (for HSE06's gap), in VASP at 500 eV, 15 atoms of S3 (P1), 10 k-points, 84 bands: 129 s on 16 CPU cores (AMD EPYC)
r²SCAN+U, continued with the band edges' points (for HSE06's gap), in VASP at 500 eV, 15 atoms of S3 (P1), 11 k-points, 83 bands: 84 s on 16 CPU cores (AMD EPYC)
HSE06, self-consistent from converged r²SCAN+U orbitals (for HSE06's gap), in VASP at 500 eV, 15 atoms of S3 (P1), 11 k-points, 80 bands: 1885 s on 16 CPU cores (AMD EPYC)
r²SCAN+U, self-consistent (for the error bar of HSE06's gap), in VASP at 500 eV, 15 atoms of S3 (P1), 4 k-points, 84 bands: 97 s on 16 CPU cores (AMD EPYC)
r²SCAN+U, continued with the band edges' points (for the error bar of HSE06's gap), in VASP at 500 eV, 15 atoms of S3 (P1), 5 k-points, 84 bands: 76 s on 16 CPU cores (AMD EPYC)
HSE06, self-consistent from converged r²SCAN+U orbitals (for the error bar of HSE06's gap), in VASP at 500 eV, 15 atoms of S3 (P1), 5 k-points, 80 bands: 530 s on 16 CPU cores (AMD EPYC)

Further known sources of error: the limited number of empty bands.
